# Vibrations at the zone centre, in DFT: Os5Pd3, polymorph S6

Os5Pd3 is treated as an alloy, with no charges.

Settings, polymorph S6 of Os5Pd3
Our DFT code, 500 eV, 0 K, no spin or spin–orbit coupling; structure and forces: r²SCAN+rVV10
occupations: Gaussian smearing of 0.1 eV; no gap in r²SCAN+rVV10 on the 15×15×1 k-mesh
error bars cover: k-mesh, cutoff, step and force noise; never the functional's error or temperature
not calculated: wave vectors other than Γ, anharmonicity

Optical modes at Γ, polymorph S6 of Os5Pd3: Cm, 16 atoms, 14.22 Å³/atom
modes: 45; imaginary: 0; noise floor of the force constants, for the lowest mode: 1 cm⁻¹
total energy at rest: -9740.7662 eV/atom, comparable only within one build of our DFT code
Raman active: 30A′ + 15A″; infrared active: 30A′ + 15A″; silent: none
mode  cm⁻¹         symmetry  kinetic energy; motion
1     23.0 ± 0.1   A″        Pd 79%, Os 21%
2     23.1         A′        Pd 78%, Os 22%
44    227.0        A′        Os 91%
45    230.7 ± 2.5  A′        Os 95%

The learned potential's modes at Γ less DFT's, paired in order, polymorph S6 of Os5Pd3
mean: +0.3 cm⁻¹; root mean square: 2.6; largest in size: 5.8
the potential's lowest: 24 cm⁻¹; its highest: 226

Wall time and hardware
Our DFT code, r²SCAN+rVV10, a relaxation of the cell and the atoms: 16 atoms (Cm at rest), 15×15×1 k-points, 500 eV, 9 s on one NVIDIA H100 GPU
Our DFT code, r²SCAN+rVV10, the forces and stress at rest: 16 atoms (Cm at rest), 15×15×1 k-points, 500 eV, 4 s on one NVIDIA H100 GPU
Our DFT code, r²SCAN+rVV10, the forces of a displaced cell: 16 atoms (Cm at rest), 15×15×1 k-points, 500 eV, 4 s (median of 64 runs) on one NVIDIA H100 GPU
Our DFT code, r²SCAN+rVV10, the forces of a frozen mode: 16 atoms (Cm at rest), 15×15×1 k-points, 500 eV, 4 s (median of 4 runs) on one NVIDIA H100 GPU
Our DFT code, r²SCAN+rVV10, the forces of a frozen mode: 16 atoms (Cm at rest), 22×22×2 k-points, 500 eV, 9 s (median of 4 runs) on one NVIDIA H100 GPU
Our DFT code, r²SCAN+rVV10, the forces of a frozen mode: 16 atoms (Cm at rest), 15×15×1 k-points, 650 eV, 5 s (median of 4 runs) on one NVIDIA H100 GPU
